# A comparison of methods: Ba4SnW3O14 (part 2 of 2)

The nominal charges in Ba4SnW3O14 are Ba +2, Sn +2, W +6 and O -2.

VASP's OUTCAR for polymorph S16, relaxed in r2SCAN+D3(BJ)
  FREE ENERGIE OF THE ION-ELECTRON SYSTEM (eV)
  ---------------------------------------------------
  free  energy   TOTEN  =      -884.76428983 eV
  energy  without entropy=     -884.76428983  energy(sigma->0) =     -884.76428983
 Edisp (eV)   -4.24868
  in kB      -3.95588    -3.70016    -3.63079    -0.00000     0.00000    -0.00959
  external pressure =       -3.76 kB  Pullay stress =        0.00 kB
 VOLUME and BASIS-vectors are now :
 -----------------------------------------------------------------------------
  energy-cutoff  :      600.00
  volume of cell :      679.38
      direct lattice vectors                 reciprocal lattice vectors
     4.607897006 -5.517072900 -0.008280306     0.108561860 -0.090627767  0.029210388
     4.607897006  5.517072900 -0.008280306     0.108561860  0.090627767  0.029210388
    -3.597018468 -0.000000000 13.368498012     0.000134484  0.000000000  0.074838904
  length of vectors
     7.188245736  7.188245736 13.843961895     0.144403312  0.144403312  0.074839025

VASP's OUTCAR for polymorph S16, relaxed in r2SCAN+D4
  FREE ENERGIE OF THE ION-ELECTRON SYSTEM (eV)
  ---------------------------------------------------
  free  energy   TOTEN  =      -883.91081089 eV
  energy  without entropy=     -883.91081089  energy(sigma->0) =     -883.91081089
  Edisp (eV):   -3.37428
  in kB      -2.81236    -2.72894    -2.74483    -0.00000     0.00000     0.01116
  external pressure =       -2.76 kB  Pullay stress =        0.00 kB
 VOLUME and BASIS-vectors are now :
 -----------------------------------------------------------------------------
  energy-cutoff  :      600.00
  volume of cell :      682.95
      direct lattice vectors                 reciprocal lattice vectors
     4.610677819 -5.520833238 -0.019051081     0.108565184 -0.090566039  0.029346731
     4.610677819  5.520833238 -0.019051081     0.108565184  0.090566039  0.029346731
    -3.630291015 -0.000000000 13.429884760     0.000308012  0.000000000  0.074544063
  length of vectors
     7.192934905  7.192934905 13.911894822     0.144394727  0.144394727  0.074544699

VASP's OUTCAR for polymorph S16, relaxed in r2SCAN+rVV10
  FREE ENERGIE OF THE ION-ELECTRON SYSTEM (eV)
  ---------------------------------------------------
  free  energy   TOTEN  =      -869.30504566 eV
  energy  without entropy=     -869.30504566  energy(sigma->0) =     -869.30504566
  in kB      -2.86191    -2.85699    -3.12837     0.00000     0.00000    -0.04093
  external pressure =       -2.95 kB  Pullay stress =        0.00 kB
 VOLUME and BASIS-vectors are now :
 -----------------------------------------------------------------------------
  energy-cutoff  :      600.00
  volume of cell :      673.92
      direct lattice vectors                 reciprocal lattice vectors
     4.604217641 -5.502086098 -0.000834836     0.108601364 -0.090874623  0.029128808
     4.604217641  5.502086098 -0.000834836     0.108601364  0.090874623  0.029128808
    -3.567831981 -0.000000000 13.302000751     0.000013632 -0.000000000  0.075180317
  length of vectors
     7.174383054  7.174383054 13.772169366     0.144571577  0.144571577  0.075180318

VASP's OUTCAR for polymorph S19, relaxed in r2SCAN+D3(BJ)
  FREE ENERGIE OF THE ION-ELECTRON SYSTEM (eV)
  ---------------------------------------------------
  free  energy   TOTEN  =      -884.76611642 eV
  energy  without entropy=     -884.76611642  energy(sigma->0) =     -884.76611642
 Edisp (eV)   -4.07547
  in kB      -3.38828    -3.17886    -3.25274    -0.13776    -0.01420     0.02636
  external pressure =       -3.27 kB  Pullay stress =        0.00 kB
 VOLUME and BASIS-vectors are now :
 -----------------------------------------------------------------------------
  energy-cutoff  :      600.00
  volume of cell :      707.76
      direct lattice vectors                 reciprocal lattice vectors
     8.899693310 -0.001588098 -0.000866419     0.112371639  0.028630491  0.031920289
    -2.272643373  8.925039741 -0.004624169     0.000022019  0.112060690  0.020774806
    -2.110701711 -1.651773857  8.912015428     0.000010936  0.000060928  0.112221947
  length of vectors
     8.899693494  9.209846017  9.306311706     0.120274665  0.113970133  0.112221964

VASP's OUTCAR for polymorph S19, relaxed in r2SCAN+D4
  FREE ENERGIE OF THE ION-ELECTRON SYSTEM (eV)
  ---------------------------------------------------
  free  energy   TOTEN  =      -883.96359830 eV
  energy  without entropy=     -883.96359830  energy(sigma->0) =     -883.96359830
  Edisp (eV):   -3.26172
  in kB      -2.26370    -2.31402    -2.23651    -0.04115     0.01754    -0.02542
  external pressure =       -2.27 kB  Pullay stress =        0.00 kB
 VOLUME and BASIS-vectors are now :
 -----------------------------------------------------------------------------
  energy-cutoff  :      600.00
  volume of cell :      709.89
      direct lattice vectors                 reciprocal lattice vectors
     8.920422501 -0.001945589 -0.000553295     0.112110538  0.028636684  0.031906422
    -2.278292031  8.926662631 -0.006565130     0.000025727  0.112045804  0.020787833
    -2.115236358 -1.653830720  8.916716443     0.000006976  0.000084273  0.112166192
  length of vectors
     8.920422731  9.212815173  9.312207742     0.120028547  0.113957873  0.112166224

VASP's OUTCAR for polymorph S19, relaxed in r2SCAN+rVV10
  FREE ENERGIE OF THE ION-ELECTRON SYSTEM (eV)
  ---------------------------------------------------
  free  energy   TOTEN  =      -869.22008887 eV
  energy  without entropy=     -869.22008887  energy(sigma->0) =     -869.22008887
  in kB      -3.22946    -3.19314    -3.13158     0.07733     0.02061     0.02566
  external pressure =       -3.18 kB  Pullay stress =        0.00 kB
 VOLUME and BASIS-vectors are now :
 -----------------------------------------------------------------------------
  energy-cutoff  :      600.00
  volume of cell :      704.04
      direct lattice vectors                 reciprocal lattice vectors
     8.875785320 -0.000401888  0.001148670     0.112663255  0.028666669  0.031911138
    -2.264542829  8.911467712 -0.010382881     0.000002415  0.112239587  0.020609743
    -2.105684757 -1.634687699  8.902670609    -0.000014534  0.000127202  0.112345764
  length of vectors
     8.875785403  9.194700583  9.293204837     0.120553340  0.114116110  0.112345837

VASP's OUTCAR for polymorph S74, relaxed in r2SCAN+D3(BJ)
  FREE ENERGIE OF THE ION-ELECTRON SYSTEM (eV)
  ---------------------------------------------------
  free  energy   TOTEN  =      -884.28314829 eV
  energy  without entropy=     -884.28314829  energy(sigma->0) =     -884.28314829
 Edisp (eV)   -3.72944
  in kB      -2.45622    -2.48194    -2.42159    -0.08532    -0.01850    -0.02210
  external pressure =       -2.45 kB  Pullay stress =        0.00 kB
 VOLUME and BASIS-vectors are now :
 -----------------------------------------------------------------------------
  energy-cutoff  :      600.00
  volume of cell :      772.52
      direct lattice vectors                 reciprocal lattice vectors
     7.440400910 -0.004241014 -0.010870036     0.134347195 -0.011460858 -0.032603397
     0.640571862  7.522013790 -0.004591439     0.000031292  0.132921876 -0.030441036
     3.617379665  3.158552509 13.795651288     0.000105867  0.000035208  0.072450790
  length of vectors
     7.440410059  7.549241342 14.607596793     0.138720949  0.136363055  0.072450876

VASP's OUTCAR for polymorph S74, relaxed in r2SCAN+D4
  FREE ENERGIE OF THE ION-ELECTRON SYSTEM (eV)
  ---------------------------------------------------
  free  energy   TOTEN  =      -883.60523661 eV
  energy  without entropy=     -883.60523661  energy(sigma->0) =     -883.60523661
  Edisp (eV):   -3.03987
  in kB      -1.83984    -2.06236    -1.84770    -0.00055    -0.04705    -0.02391
  external pressure =       -1.92 kB  Pullay stress =        0.00 kB
 VOLUME and BASIS-vectors are now :
 -----------------------------------------------------------------------------
  energy-cutoff  :      600.00
  volume of cell :      775.31
      direct lattice vectors                 reciprocal lattice vectors
     7.447829426 -0.008065864 -0.014422621     0.134192062 -0.011384126 -0.032489756
     0.637347384  7.529477999 -0.005834681     0.000084975  0.132780600 -0.030376567
     3.612805280  3.158251338 13.815303894     0.000140127  0.000044193  0.072336749
  length of vectors
     7.447847758  7.556406863 14.624962742     0.138537692  0.136210979  0.072336899

VASP's OUTCAR for polymorph S74, relaxed in r2SCAN+rVV10
  FREE ENERGIE OF THE ION-ELECTRON SYSTEM (eV)
  ---------------------------------------------------
  free  energy   TOTEN  =      -868.48426830 eV
  energy  without entropy=     -868.48426830  energy(sigma->0) =     -868.48426830
  in kB      -2.24016    -2.05244    -2.19710    -0.08115     0.12057     0.09193
  external pressure =       -2.16 kB  Pullay stress =        0.00 kB
 VOLUME and BASIS-vectors are now :
 -----------------------------------------------------------------------------
  energy-cutoff  :      600.00
  volume of cell :      765.95
      direct lattice vectors                 reciprocal lattice vectors
     7.422586011  0.015921285  0.009984367     0.134792003 -0.011180651 -0.032773436
     0.627192110  7.508290538  0.018090940    -0.000245091  0.133279648 -0.030324755
     3.605391497  3.137000949 13.758222598    -0.000097497 -0.000167138  0.072747466
  length of vectors
     7.422609802  7.534462425 14.564625360     0.139168923  0.136686194  0.072747723

VASP's OUTCAR for polymorph S69, relaxed in r2SCAN+D3(BJ)
  FREE ENERGIE OF THE ION-ELECTRON SYSTEM (eV)
  ---------------------------------------------------
  free  energy   TOTEN  =      -884.24659949 eV
  energy  without entropy=     -884.24659949  energy(sigma->0) =     -884.24659949
 Edisp (eV)   -3.72805
  in kB      -2.22290    -2.17097    -2.10587     0.00000     0.00000    -0.06759
  external pressure =       -2.17 kB  Pullay stress =        0.00 kB
 VOLUME and BASIS-vectors are now :
 -----------------------------------------------------------------------------
  energy-cutoff  :      600.00
  volume of cell :      773.01
      direct lattice vectors                 reciprocal lattice vectors
     5.526534177 -5.086225136  0.009641316     0.090414702 -0.098304732  0.033196697
     5.526534177  5.086225136  0.009641316     0.090414702  0.098304732  0.033196697
    -5.045281943 -0.000000000 13.741357129    -0.000126875  0.000000000  0.072726432
  length of vectors
     7.510816140  7.510816140 14.638297908     0.137625068  0.137625068  0.072726543

VASP's OUTCAR for polymorph S69, relaxed in r2SCAN+D4
  FREE ENERGIE OF THE ION-ELECTRON SYSTEM (eV)
  ---------------------------------------------------
  free  energy   TOTEN  =      -883.54494465 eV
  energy  without entropy=     -883.54494465  energy(sigma->0) =     -883.54494465
  Edisp (eV):   -3.01842
  in kB      -1.68905    -1.64053    -1.48601     0.00000     0.00000    -0.09348
  external pressure =       -1.61 kB  Pullay stress =        0.00 kB
 VOLUME and BASIS-vectors are now :
 -----------------------------------------------------------------------------
  energy-cutoff  :      600.00
  volume of cell :      775.05
      direct lattice vectors                 reciprocal lattice vectors
     5.528396727 -5.090147620  0.013157873     0.090363381 -0.098228978  0.033088952
     5.528396727  5.090147620  0.013157873     0.090363381  0.098228978  0.033088952
    -5.038264370 -0.000000000 13.759112258    -0.000172829  0.000000000  0.072615821
  length of vectors
     7.514848388  7.514848388 14.652551927     0.137511278  0.137511278  0.072616027

VASP's OUTCAR for polymorph S69, relaxed in r2SCAN+rVV10
  FREE ENERGIE OF THE ION-ELECTRON SYSTEM (eV)
  ---------------------------------------------------
  free  energy   TOTEN  =      -868.44499699 eV
  energy  without entropy=     -868.44499699  energy(sigma->0) =     -868.44499699
  in kB      -3.13195    -3.06675    -3.20300    -0.00000    -0.00000    -0.18900
  external pressure =       -3.13 kB  Pullay stress =        0.00 kB
 VOLUME and BASIS-vectors are now :
 -----------------------------------------------------------------------------
  energy-cutoff  :      600.00
  volume of cell :      768.01
      direct lattice vectors                 reciprocal lattice vectors
     5.521160306 -5.076669402 -0.008551251     0.090612305 -0.098489770  0.033335345
     5.521160306  5.076669402 -0.008551251     0.090612305  0.098489770  0.033335345
    -5.043058160  0.000000000 13.708066392     0.000113050 -0.000000000  0.072991339
  length of vectors
     7.500390421  7.500390421 14.606283573     0.137920519  0.137920519  0.072991426

VASP's OUTCAR for BaWO4, relaxed in r2SCAN+D3(BJ)
  FREE ENERGIE OF THE ION-ELECTRON SYSTEM (eV)
  ---------------------------------------------------
  free  energy   TOTEN  =      -246.14543648 eV
  energy  without entropy=     -246.14543648  energy(sigma->0) =     -246.14543648
 Edisp (eV)   -0.98291
  in kB      -2.43549    -2.43549    -2.34039    -0.00002     0.00000     0.00000
  external pressure =       -2.40 kB  Pullay stress =        0.00 kB
 VOLUME and BASIS-vectors are now :
 -----------------------------------------------------------------------------
  energy-cutoff  :      600.00
  volume of cell :      199.93
      direct lattice vectors                 reciprocal lattice vectors
    -5.627835588 -0.000000000  0.000000000    -0.177688204 -0.000000000 -0.079209744
    -0.000000000  5.627835588 -0.000000000    -0.000000000  0.177688204 -0.079209744
     2.813917794 -2.813917794 -6.312354709    -0.000000000 -0.000000000 -0.158419488
  length of vectors
     5.627835588  5.627835588  7.462043197     0.194543778  0.194543778  0.158419488

VASP's OUTCAR for BaWO4, relaxed in r2SCAN+D4
  FREE ENERGIE OF THE ION-ELECTRON SYSTEM (eV)
  ---------------------------------------------------
  free  energy   TOTEN  =      -246.02607821 eV
  energy  without entropy=     -246.02607821  energy(sigma->0) =     -246.02607821
  Edisp (eV):   -0.86194
  in kB      -2.38226    -2.38226    -2.29773    -0.00002    -0.00000     0.00000
  external pressure =       -2.35 kB  Pullay stress =        0.00 kB
 VOLUME and BASIS-vectors are now :
 -----------------------------------------------------------------------------
  energy-cutoff  :      600.00
  volume of cell :      200.33
      direct lattice vectors                 reciprocal lattice vectors
    -5.630246552  0.000000000  0.000000000    -0.177612115  0.000000000 -0.079119643
     0.000000000  5.630246552  0.000000000    -0.000000000  0.177612115 -0.079119643
     2.815123276 -2.815123276 -6.319543149    -0.000000000  0.000000000 -0.158239287
  length of vectors
     5.630246552  5.630246552  7.469033654     0.194437603  0.194437603  0.158239287

VASP's OUTCAR for BaWO4, relaxed in r2SCAN+rVV10
  FREE ENERGIE OF THE ION-ELECTRON SYSTEM (eV)
  ---------------------------------------------------
  free  energy   TOTEN  =      -241.92047468 eV
  energy  without entropy=     -241.92047468  energy(sigma->0) =     -241.92047468
  in kB      -2.10204    -2.10204    -2.56657     0.00001    -0.00000    -0.00000
  external pressure =       -2.26 kB  Pullay stress =        0.00 kB
 VOLUME and BASIS-vectors are now :
 -----------------------------------------------------------------------------
  energy-cutoff  :      600.00
  volume of cell :      198.45
      direct lattice vectors                 reciprocal lattice vectors
    -5.616250382 -0.000000000 -0.000000000    -0.178054740  0.000000000 -0.079472402
     0.000000000  5.616250382  0.000000000     0.000000000  0.178054740 -0.079472402
     2.808125191 -2.808125191 -6.291492262     0.000000000  0.000000000 -0.158944803
  length of vectors
     5.616250382  5.616250382  7.440027490     0.194985520  0.194985520  0.158944803

VASP's OUTCAR for Ba3W2O9, relaxed in r2SCAN+D3(BJ)
  FREE ENERGIE OF THE ION-ELECTRON SYSTEM (eV)
  ---------------------------------------------------
  free  energy   TOTEN  =      -573.54130712 eV
  energy  without entropy=     -573.54130712  energy(sigma->0) =     -573.54130712
 Edisp (eV)   -2.82817
  in kB      -2.53735    -2.53735    -2.58180     0.00000     0.00000    -0.00000
  external pressure =       -2.55 kB  Pullay stress =        0.00 kB
 VOLUME and BASIS-vectors are now :
 -----------------------------------------------------------------------------
  energy-cutoff  :      600.00
  volume of cell :      411.24
      direct lattice vectors                 reciprocal lattice vectors
     5.059743495  2.921244269  4.637093670     0.098819239  0.057053314  0.071884106
    -5.059743495  2.921244269  4.637093670    -0.098819239  0.057053314  0.071884106
     0.000000000 -5.842488538  4.637093670    -0.000000000 -0.114106628  0.071884106
  length of vectors
     7.459042165  7.459042165  7.459042165     0.134861586  0.134861586  0.134861586

VASP's OUTCAR for Ba3W2O9, relaxed in r2SCAN+D4
  FREE ENERGIE OF THE ION-ELECTRON SYSTEM (eV)
  ---------------------------------------------------
  free  energy   TOTEN  =      -572.89550381 eV
  energy  without entropy=     -572.89550381  energy(sigma->0) =     -572.89550381
  Edisp (eV):   -2.17298
  in kB      -2.29325    -2.29325    -2.27100    -0.00000    -0.00000     0.00000
  external pressure =       -2.29 kB  Pullay stress =        0.00 kB
 VOLUME and BASIS-vectors are now :
 -----------------------------------------------------------------------------
  energy-cutoff  :      600.00
  volume of cell :      412.66
      direct lattice vectors                 reciprocal lattice vectors
     5.064533413  2.924009729  4.644383357     0.098725778  0.056999354  0.071771279
    -5.064533413  2.924009729  4.644383357    -0.098725778  0.056999354  0.071771279
    -0.000000000 -5.848019458  4.644383357     0.000000000 -0.113998709  0.071771279
  length of vectors
     7.467906557  7.467906557  7.467906557     0.134710141  0.134710141  0.134710141

VASP's OUTCAR for Ba3W2O9, relaxed in r2SCAN+rVV10
  FREE ENERGIE OF THE ION-ELECTRON SYSTEM (eV)
  ---------------------------------------------------
  free  energy   TOTEN  =      -563.89487279 eV
  energy  without entropy=     -563.89487279  energy(sigma->0) =     -563.89487279
  in kB      -2.04943    -2.04943    -2.59532     0.00000    -0.00000    -0.00000
  external pressure =       -2.23 kB  Pullay stress =        0.00 kB
 VOLUME and BASIS-vectors are now :
 -----------------------------------------------------------------------------
  energy-cutoff  :      600.00
  volume of cell :      409.29
      direct lattice vectors                 reciprocal lattice vectors
     5.053690289  2.917749449  4.626191819     0.098937602  0.057121651  0.072053505
    -5.053690289  2.917749449  4.626191819    -0.098937602  0.057121651  0.072053505
    -0.000000000 -5.835498898  4.626191819    -0.000000000 -0.114243303  0.072053505
  length of vectors
     7.446791130  7.446791130  7.446791130     0.135067538  0.135067538  0.135067538

VASP's OUTCAR for BaSnO3, relaxed in r2SCAN+D3(BJ)
  FREE ENERGIE OF THE ION-ELECTRON SYSTEM (eV)
  ---------------------------------------------------
  free  energy   TOTEN  =       -83.47027745 eV
  energy  without entropy=      -83.47027745  energy(sigma->0) =      -83.47027745
 Edisp (eV)   -0.58634
  in kB      -1.69712    -1.69712    -1.69712     0.00000    -0.00000     0.00000
  external pressure =       -1.70 kB  Pullay stress =        0.00 kB
 VOLUME and BASIS-vectors are now :
 -----------------------------------------------------------------------------
  energy-cutoff  :      600.00
  volume of cell :       69.98
      direct lattice vectors                 reciprocal lattice vectors
     4.120883233 -0.000000000  0.000000000     0.242666425  0.000000000  0.000000000
     0.000000000  4.120883233  0.000000000     0.000000000  0.242666425 -0.000000000
     0.000000000  0.000000000  4.120883233    -0.000000000  0.000000000  0.242666425
  length of vectors
     4.120883233  4.120883233  4.120883233     0.242666425  0.242666425  0.242666425

VASP's OUTCAR for BaSnO3, relaxed in r2SCAN+D4
  FREE ENERGIE OF THE ION-ELECTRON SYSTEM (eV)
  ---------------------------------------------------
  free  energy   TOTEN  =       -83.33608965 eV
  energy  without entropy=      -83.33608965  energy(sigma->0) =      -83.33608965
  Edisp (eV):   -0.45077
  in kB      -1.24171    -1.24171    -1.24171     0.00000     0.00000    -0.00000
  external pressure =       -1.24 kB  Pullay stress =        0.00 kB
 VOLUME and BASIS-vectors are now :
 -----------------------------------------------------------------------------
  energy-cutoff  :      600.00
  volume of cell :       70.15
      direct lattice vectors                 reciprocal lattice vectors
     4.124277721  0.000000000  0.000000000     0.242466698  0.000000000  0.000000000
     0.000000000  4.124277721  0.000000000     0.000000000  0.242466698  0.000000000
     0.000000000  0.000000000  4.124277721     0.000000000  0.000000000  0.242466698
  length of vectors
     4.124277721  4.124277721  4.124277721     0.242466698  0.242466698  0.242466698

VASP's OUTCAR for BaSnO3, relaxed in r2SCAN+rVV10
  FREE ENERGIE OF THE ION-ELECTRON SYSTEM (eV)
  ---------------------------------------------------
  free  energy   TOTEN  =       -81.71207820 eV
  energy  without entropy=      -81.71207820  energy(sigma->0) =      -81.71207820
  in kB      -0.74342    -0.74342    -0.74342    -0.00000     0.00000     0.00000
  external pressure =       -0.74 kB  Pullay stress =        0.00 kB
 VOLUME and BASIS-vectors are now :
 -----------------------------------------------------------------------------
  energy-cutoff  :      600.00
  volume of cell :       69.94
      direct lattice vectors                 reciprocal lattice vectors
     4.120143589 -0.000000000  0.000000000     0.242709988  0.000000000  0.000000000
     0.000000000  4.120143589  0.000000000     0.000000000  0.242709988 -0.000000000
     0.000000000  0.000000000  4.120143589    -0.000000000  0.000000000  0.242709988
  length of vectors
     4.120143589  4.120143589  4.120143589     0.242709988  0.242709988  0.242709988

VASP's OUTCAR for Sn, relaxed in r2SCAN+D3(BJ)
  FREE ENERGIE OF THE ION-ELECTRON SYSTEM (eV)
  ---------------------------------------------------
  free  energy   TOTEN  =       -49.79080741 eV
  energy  without entropy=      -49.79033582  energy(sigma->0) =      -49.79057161
 Edisp (eV)   -0.28552
  in kB      -1.51436    -1.51436    -1.51436    -0.00000    -0.00000     0.00000
  external pressure =       -1.51 kB  Pullay stress =        0.00 kB
 VOLUME and BASIS-vectors are now :
 -----------------------------------------------------------------------------
  energy-cutoff  :      600.00
  volume of cell :       70.05
      direct lattice vectors                 reciprocal lattice vectors
     0.000000000  3.271798447  3.271798447    -0.152821150  0.152821150  0.152821150
     3.271798447  0.000000000  3.271798447     0.152821150 -0.152821150  0.152821150
     3.271798447  3.271798447  0.000000000     0.152821150  0.152821150 -0.152821150
  length of vectors
     4.627021738  4.627021738  4.627021738     0.264693996  0.264693996  0.264693996

VASP's OUTCAR for Sn, relaxed in r2SCAN+D4
  FREE ENERGIE OF THE ION-ELECTRON SYSTEM (eV)
  ---------------------------------------------------
  free  energy   TOTEN  =       -49.72613900 eV
  energy  without entropy=      -49.72564746  energy(sigma->0) =      -49.72589323
  Edisp (eV):   -0.22001
  in kB      -1.52217    -1.52217    -1.52217     0.00000     0.00000    -0.00000
  external pressure =       -1.52 kB  Pullay stress =        0.00 kB
 VOLUME and BASIS-vectors are now :
 -----------------------------------------------------------------------------
  energy-cutoff  :      600.00
  volume of cell :       70.32
      direct lattice vectors                 reciprocal lattice vectors
    -0.000000000  3.276032302  3.276032302    -0.152623648  0.152623648  0.152623648
     3.276032302  0.000000000  3.276032302     0.152623648 -0.152623648  0.152623648
     3.276032302  3.276032302  0.000000000     0.152623648  0.152623648 -0.152623648
  length of vectors
     4.633009313  4.633009313  4.633009313     0.264351912  0.264351912  0.264351912

VASP's OUTCAR for Sn, relaxed in r2SCAN+rVV10
  FREE ENERGIE OF THE ION-ELECTRON SYSTEM (eV)
  ---------------------------------------------------
  free  energy   TOTEN  =       -48.61024908 eV
  energy  without entropy=      -48.60972910  energy(sigma->0) =      -48.60998909
  in kB      -1.47613    -1.47613    -1.47613    -0.00000     0.00000     0.00000
  external pressure =       -1.48 kB  Pullay stress =        0.00 kB
 VOLUME and BASIS-vectors are now :
 -----------------------------------------------------------------------------
  energy-cutoff  :      600.00
  volume of cell :       69.96
      direct lattice vectors                 reciprocal lattice vectors
    -0.000000000  3.270469650  3.270469650    -0.152883241  0.152883241  0.152883241
     3.270469650 -0.000000000  3.270469650     0.152883241 -0.152883241  0.152883241
     3.270469650  3.270469650 -0.000000000     0.152883241  0.152883241 -0.152883241
  length of vectors
     4.625142535  4.625142535  4.625142535     0.264801541  0.264801541  0.264801541
